# A search for the whole electrode reaction for S2389: Nb2V6SnO21

Its self-consistent runs, the preliminary ones and those for corrections included. Energies and band edges depend on the program, functional, cutoff and k-points. VASP's pressures are less well converged than its energies
| Program | Functional | Cutoff (eV) | Cell | Å³/atom | k-points | Energy (eV) | Pressure (GPa) | Largest force (eV/Å) |
| --- | --- | --- | --- | --- | --- | --- | --- | --- |
| VASP | r2scan+rvv10 (spin) | 500 | Sn2O4 | 12.091 | 15 | −83.33456 |  | 0.0493 |
| VASP | r2scan+rvv10 | 600 | Sn2O4 | 12.034 | 12 | −83.33603 | −0.226 | 0.0032 |
| VASP | r2scan+rvv10 | 600 | Sn2O4 | 12.034 | 42 | −83.34061 | −0.148 | 0.0051 |
| VASP | r2scan+rvv10 (spin) | 500 | V2O4 | 9.779 | 15 | −70.80992 |  | 0.0015 |
| VASP | r2scan+rvv10 (spin) | 600 | V2O4 | 9.656 | 24 | −70.82915 | 0.282 | 0.0129 |
| VASP | r2scan+rvv10 | 500 | V2O4 | 9.656 | 36 | −70.33132 |  | 0.1467 |
| VASP | r2scan+rvv10 (spin) | 500 | V2O4 | 9.656 | 36 | −70.79242 |  | 0.0370 |
| VASP | r2scan+rvv10 (spin) | 500 | V2O4 | 9.656 | 36 | −70.51815 |  | 0.0458 |
| VASP | r2scan+rvv10 (spin) | 500 | V4O8 | 9.656 | 20 | −141.09201 |  | 0.5440 |
| VASP | r2scan+rvv10 (spin) | 500 | V4O8 | 9.656 | 28 | −141.24445 |  | 0.0790 |
| VASP | r2scan+rvv10 (spin) | 500 | V4O8 | 9.656 | 18 | −141.09711 |  | 0.5009 |
| VASP | r2scan+rvv10 (spin) | 500 | V2O4 | 9.656 | 36 | −70.79461 |  | 0.0437 |
| VASP | r2scan+rvv10 (spin) | 600 | V4O8 | 9.644 | 15 | −141.08275 | 0.143 | 0.0160 |
| VASP | r2scan+rvv10 (spin) | 600 | V2O4 | 9.656 | 90 | −70.82967 | 0.249 | 0.0399 |
| VASP | r2scan+rvv10 (spin) | 600 | V4O8 | 9.644 | 50 | −141.08180 | 0.193 | 0.0175 |
| VASP | r2scan+rvv10 (spin) | 600 | V4O8 | 9.704 | 15 | −141.38358 | 0.291 | 0.0305 |
| VASP | r2scan+rvv10 (spin) | 600 | V4O8 | 9.704 | 30 | −141.38592 | 0.295 | 0.0263 |
| VASP | r2scan+rvv10 (spin) | 500 | V4O10 | 18.057 | 10 | −154.86700 |  | 1.0012 |
| VASP | r2scan+rvv10 | 600 | V4O10 | 12.312 | 6 | −155.91016 | −0.062 | 0.0277 |
| VASP | r2scan+rvv10 | 600 | V4O10 | 12.323 | 8 | −155.91114 | −0.015 | 0.0072 |
| VASP | r2scan+rvv10 | 600 | V4O10 | 12.323 | 33 | −155.91135 | 0.028 | 0.0100 |
| VASP | r2scan+rvv10 (spin) | 500 | Nb2V2O10 | 13.698 | 8 | −179.35184 |  | 0.7982 |
| VASP | r2scan+rvv10 | 600 | Nb2V2O10 | 12.804 | 7 | −179.56826 | −0.214 | 0.0216 |
| VASP | r2scan+rvv10 | 600 | Nb2V2O10 | 12.804 | 26 | −179.57915 | −0.222 | 0.0315 |
| VASP | r2scan+rvv10 (spin) | 500 | Li12Nb4O16 | 9.258 | 4 | −330.09512 |  | 0.0854 |
| VASP | r2scan+rvv10 | 600 | Li12Nb4O16 | 9.147 | 4 | −330.18565 | −0.020 | 0.0149 |
| VASP | r2scan+rvv10 | 600 | Li12Nb4O16 | 9.147 | 8 | −330.18631 | −0.016 | 0.0144 |
| VASP | r2scan+rvv10 (spin) | 500 | Li1V1O2 | 8.913 | 28 | −41.71322 |  | 0.2477 |
| VASP | r2scan+rvv10 (spin) | 600 | Li1V1O2 | 8.802 | 28 | −41.74274 | 0.020 | 0.0007 |
| VASP | r2scan+rvv10 (spin) | 600 | Li1V1O2 | 8.802 | 72 | −41.74274 | −0.007 | 0.0008 |
| VASP | r2scan+rvv10 | 500 | Li1V1O2 | 8.802 | 35 | −41.13029 |  | 0.3333 |
| VASP | r2scan+rvv10 (spin) | 500 | Li1V1O2 | 8.802 | 35 | −41.72942 |  | 0.0197 |
| VASP | r2scan+rvv10 (spin) | 500 | Li2V2O4 | 8.802 | 46 | −83.57206 |  | 0.3817 |
| VASP | r2scan+rvv10 (spin) | 500 | Li2V2O4 | 8.802 | 20 | −83.46195 |  | 0.0181 |
| VASP | r2scan+rvv10 (spin) | 500 | Li2V2O4 | 8.802 | 42 | −83.57119 |  | 0.3800 |
| VASP | r2scan+rvv10 (spin) | 500 | Li4V4O8 | 8.802 | 21 | −167.14338 |  | 0.3806 |
| VASP | r2scan+rvv10 (spin) | 600 | Li2V2O4 | 8.705 | 25 | −83.64662 | −0.324 | 0.0221 |
| VASP | r2scan+rvv10 (spin) | 500 | Li6V2O8 | 10.429 | 12 | −143.33519 |  | 0.3984 |
| VASP | r2scan+rvv10 | 600 | Li6V2O8 | 10.380 | 10 | −143.42132 | −0.054 | 0.0225 |
| VASP | r2scan+rvv10 | 600 | Li6V2O8 | 10.380 | 30 | −143.42127 | −0.155 | 0.0227 |
| VASP | r2scan+rvv10 (spin) | 500 | Sn2 | 35.569 | 8 | −48.41334 |  | 0.0000 |
| VASP | r2scan+rvv10 | 600 | Sn2 | 34.987 | 20 | −48.59798 | −0.010 | 0.0000 |
| VASP | r2scan+rvv10 | 600 | Sn2 | 34.987 | 72 | −48.61379 | −0.014 | 0.0000 |
